# Powder patterns and thermal motion: Ta5Sb4As5Se8N18, polymorph S12

DFT here is VASP in r²SCAN+rVV10.

The nominal charges in Ta5Sb4As5Se8N18 are Ta +5, Sb +5, As +5, Se -2 and N -3.

Conventional cell of polymorph S12 in DFT, without thermal expansion
| Space group | a (Å) | b | c | α (°) | β | γ |
| --- | --- | --- | --- | --- | --- | --- |
| P1 | 3.553 | 12.264 | 22.300 | 104.4 | 93.5 | 98.2 |

Its highest X-ray peaks from 2θ = 3.1° to 70°, simulated for a wavelength of 1.5406 Å and lines 0.12° wide, each given by the reflection that adds the most at its top, and how far the learned potential's own cell would shift that
| h k l | d (Å) | 2θ (°) | Peak's height (highest = 100) | Shift in 2θ (°) |
| --- | --- | --- | --- | --- |
| 0 0 1 | 21.488 | 4.11 | 100 | −0.02 |
| 0 1 −1 | 11.644 | 7.59 | 2 | 0.00 |
| 0 0 2 | 10.744 | 8.22 | 9 | −0.03 |
| 0 1 1 | 9.315 | 9.49 | 3 | −0.03 |
| 0 0 3 | 7.163 | 12.35 | 2 | −0.05 |
| 1 3 −1 | 2.466 | 36.41 | 2 | 0.10 |

Limits and warnings
Texture, absorption, anomalous scattering and diffuse scattering are left out.
No thermal factors or expansion could be calculated for S12, since too many of its interpolated phonons in the learned potential are imaginary.
